# HSE06 under pressure for F1-1: AlCrGaAgBr8O

Its self-consistent runs, the preliminary ones and those for corrections included. Energies and band edges depend on the cutoff and k-points, and different programs and functionals share no zero. A gap that is reported also takes in k-points off these meshes
| Program | Functional | Cutoff (eV) | Cell | Å³/atom | k-points | Energy (eV) | Band edges on its mesh (eV) | Pressure (GPa) | Largest force (eV/Å) |
| --- | --- | --- | --- | --- | --- | --- | --- | --- | --- |
| Our DFT code | r2scan+rvv10 (spin) | 500 | Ag2Ga2Al2Cr2O2Br16 | 29.402 | 31 | −76451.44154 | 2.2105 4.0522 | −0.033 | 0.0018 |
| Our DFT code | r2scan+rvv10 (spin) | 500 | Ag2Ga2Al2Cr2O2Br16 | 29.697 | 31 | −76451.43476 | 2.1121 3.9580 | −0.153 | 0.0004 |
| Our DFT code | r2scan+rvv10 (spin) | 500 | Ag2Ga2Al2Cr2O2Br16 | 29.697 | 31 | −76451.43642 | 2.1171 3.9540 | −0.132 | 0.0018 |
| Our DFT code | r2scan+rvv10 (spin) | 500 | Ag2Ga2Al2Cr2O2Br16 | 29.697 | 31 | −76451.43630 | 2.1149 3.9457 | −0.132 | 0.0011 |
| Our DFT code | r2scan+rvv10 (spin) | 500 | Ag2Ga2Al2Cr2O2Br16 | 29.402 | 31 | −76451.43986 | 2.2133 4.0566 | −0.027 | 0.0018 |
| Our DFT code | r2scan+rvv10 (spin) | 500 | Ag2Ga2Al2Cr2O2Br16 | 29.402 | 31 | −76451.43649 | 2.2029 4.0592 | −0.024 | 0.0019 |
| Our DFT code | r2scan+rvv10 (spin) | 500 | Ag2Ga2Al2Cr2O2Br16 | 29.402 | 31 | −76451.43869 | 2.2143 4.0512 | −0.022 | 0.0024 |
| Our DFT code | r2scan+rvv10 (spin) | 500 | Ag2Ga2Al2Cr2O2Br16 | 28.819 | 31 | −76451.43387 | 2.4069 4.2623 | 0.201 | 0.0007 |
| Our DFT code | r2scan+rvv10 (spin) | 500 | Ag2Ga2Al2Cr2O2Br16 | 29.996 | 31 | −76451.42865 | 2.0203 3.8522 | −0.229 | 0.0013 |
| Our DFT code | r2scan+rvv10 (spin) | 500 | Ag2Ga2Al2Cr2O2Br16 | 28.819 | 31 | −76451.43396 | 2.4071 4.2630 | 0.200 | 0.0010 |
| Our DFT code | r2scan+rvv10 (spin) | 500 | Ag2Ga2Al2Cr2O2Br16 | 29.996 | 31 | −76451.42863 | 2.0201 3.8513 | −0.228 | 0.0009 |
| Our DFT code | hse06 (spin) | 500 | Ag2Ga2Al2Cr2O2Br16 | 29.402 | 4 | −76303.12556 | 1.5983 4.4483 |  |  |
| Our DFT code | r2scan+rvv10 (spin) | 500 | Ag2Ga2Al2Cr2O2Br16 | 28.819 | 31 | −76451.43396 | 2.4071 4.2631 |  |  |
| Our DFT code | r2scan+rvv10 (spin) | 500 | Ag2Ga2Al2Cr2O2Br16 | 29.402 | 31 | −76451.44154 | 2.2104 4.0524 |  |  |
| Our DFT code | r2scan+rvv10 (spin) | 500 | Ag2Ga2Al2Cr2O2Br16 | 29.996 | 31 | −76451.42863 | 2.0201 3.8515 |  |  |
| Our DFT code | hse06 (spin) | 500 | Ag2Ga2Al2Cr2O2Br16 | 28.819 | 4 | −76303.00532 | 1.8016 4.6560 |  |  |
| Our DFT code | hse06 (spin) | 500 | Ag2Ga2Al2Cr2O2Br16 | 29.402 | 4 | −76303.12797 | 1.6042 4.4470 |  |  |
| Our DFT code | hse06 (spin) | 500 | Ag2Ga2Al2Cr2O2Br16 | 29.996 | 4 | −76303.22899 | 1.4132 4.2476 |  |  |
